# A search for the full decomposition for F1-1: LiInAgAuI6

Its self-consistent runs, the preliminary ones and those for corrections included. Energies and band edges depend on the cutoff and k-points, and different programs and functionals share no zero
| Program | Functional | Cutoff (eV) | Cell | Å³/atom | k-points | Energy (eV) | Pressure (GPa) | Largest force (eV/Å) |
| --- | --- | --- | --- | --- | --- | --- | --- | --- |
| VASP | r2scan+rvv10 (spin) | 500 | Li1I1 | 26.575 | 10 | −31.13830 |  | 0.0000 |
| VASP | r2scan+rvv10 | 600 | Li1I1 | 26.802 | 8 | −31.13117 | −0.007 | 0.0000 |
| VASP | r2scan+rvv10 | 600 | Li1I1 | 26.802 | 20 | −31.14551 | −0.154 | 0.0000 |
| VASP | r2scan+rvv10 (spin) | 500 | I8Au2Ag2 | 36.073 | 9 | −332.59766 |  | 0.1681 |
| VASP | r2scan+rvv10 | 600 | I8Au2Ag2 | 34.163 | 9 | −332.81139 | −0.005 | 0.0077 |
| VASP | r2scan+rvv10 | 600 | I8Au2Ag2 | 34.163 | 29 | −332.81292 | −0.006 | 0.0086 |
| VASP | r2scan+rvv10 | 600 | I8Au2Ag2 | 34.163 | 20 | −332.81371 | −0.009 | 0.0091 |
| VASP | r2scan+rvv10 (spin) | 500 | In1Ag1I4 | 42.815 | 5 | −141.28781 |  | 0.0257 |
| VASP | r2scan+rvv10 | 600 | In1Ag1I4 | 40.975 | 5 | −141.33024 | −0.001 | 0.0044 |
| VASP | r2scan+rvv10 | 600 | In1Ag1I4 | 40.975 | 14 | −141.37982 | −0.116 | 0.0291 |
| VASP | r2scan+rvv10 (spin) | 500 | Li4In4I16 | 40.375 | 4 | −515.31622 |  | 0.0679 |
| VASP | r2scan+rvv10 | 600 | Li4In4I16 | 38.089 | 3 | −515.47320 | 0.016 | 0.0076 |
| VASP | r2scan+rvv10 | 600 | Li4In4I16 | 38.089 | 11 | −515.50469 | −0.021 | 0.0137 |
| VASP | r2scan+rvv10 (spin) | 500 | Li2Au2In2 | 18.873 | 12 | −154.25698 |  | 0.0000 |
| VASP | r2scan+rvv10 | 600 | Li2Au2In2 | 18.561 | 15 | −154.31132 | 0.037 | 0.0000 |
| VASP | r2scan+rvv10 (spin) | 500 | Li2Au2In2 | 18.561 | 32 | −154.26298 |  | 0.0000 |
| VASP | r2scan+rvv10 | 500 | Li2Au2In2 | 18.561 | 32 | −154.26297 |  | 0.0000 |
| VASP | r2scan+rvv10 | 600 | Li2Au2In2 | 18.561 | 48 | −154.28432 | −0.071 | 0.0000 |
| VASP | r2scan+rvv10 (spin) | 500 | Li1Au1Ag1In1 | 17.625 | 8 | −95.79612 |  | 0.0000 |
| VASP | r2scan+rvv10 | 600 | Li1Au1Ag1In1 | 17.395 | 10 | −95.85106 | −0.031 | 0.0000 |
| VASP | r2scan+rvv10 (spin) | 500 | Li1Au1Ag1In1 | 17.395 | 20 | −95.79537 |  | 0.0000 |
| VASP | r2scan+rvv10 | 500 | Li1Au1Ag1In1 | 17.395 | 20 | −95.79536 |  | 0.0000 |
| VASP | r2scan+rvv10 | 600 | Li1Au1Ag1In1 | 17.395 | 72 | −95.85689 | −0.659 | 0.0000 |
| VASP | r2scan+rvv10 (spin) | 500 | Ag7In1 | 17.959 | 4 | −153.78004 |  | 0.0000 |
| VASP | r2scan+rvv10 | 600 | Ag7In1 | 17.482 | 8 | −154.19499 | −0.007 | 0.0000 |
| VASP | r2scan+rvv10 (spin) | 500 | Ag7In1 | 17.482 | 16 | −153.73589 |  | 0.0000 |
| VASP | r2scan+rvv10 | 500 | Ag7In1 | 17.482 | 16 | −153.73589 |  | 0.0000 |
| VASP | r2scan+rvv10 | 600 | Ag7In1 | 17.482 | 20 | −153.85449 | −0.106 | 0.0000 |
| VASP | r2scan+rvv10 (spin) | 500 | Li3In2Au3 | 17.551 | 8 | −208.64062 |  | 0.1470 |
| VASP | r2scan+rvv10 | 600 | Li3In2Au3 | 17.188 | 10 | −208.70094 | 0.035 | 0.0202 |
| VASP | r2scan+rvv10 (spin) | 500 | Li3In2Au3 | 17.188 | 28 | −208.66134 |  | 0.1834 |
| VASP | r2scan+rvv10 | 500 | Li3In2Au3 | 17.188 | 28 | −208.66135 |  | 0.1861 |
| VASP | r2scan+rvv10 | 600 | Li3In2Au3 | 17.188 | 48 | −208.71529 | −0.185 | 0.1387 |
| VASP | r2scan+rvv10 (spin) | 500 | Li1In2Au2 | 20.526 | 13 | −149.43984 |  | 0.0677 |
| VASP | r2scan+rvv10 | 600 | Li1In2Au2 | 20.199 | 17 | −149.51666 | −0.018 | 0.0005 |
| VASP | r2scan+rvv10 (spin) | 500 | Li1In2Au2 | 20.199 | 38 | −149.39358 |  | 0.0012 |
| VASP | r2scan+rvv10 | 500 | Li1In2Au2 | 20.199 | 38 | −149.39359 |  | 0.0132 |
| VASP | r2scan+rvv10 | 600 | Li1In2Au2 | 20.199 | 62 | −149.39646 | −0.267 | 0.0218 |
| VASP | r2scan+rvv10 (spin) | 500 | Li2In1Au1 | 17.064 | 8 | −81.77867 |  | 0.0000 |
| VASP | r2scan+rvv10 (spin) | 600 | Li2In1Au1 | 16.899 | 10 | −81.74939 | −0.006 | 0.0000 |
| VASP | r2scan+rvv10 (spin) | 600 | Li2In1Au1 | 16.899 | 10 | −81.74939 | 0.013 | 0.0000 |
| VASP | r2scan+rvv10 | 600 | Li2In1Au1 | 16.899 | 72 | −81.80342 | −0.583 | 0.0000 |
